# Tests for magnetic moments: Fe2CN2O

The nominal charges in Fe2CN2O are Fe +2, C +4, N -3 and O -2.

Our DFT code, spin-polarised r²SCAN+U with U in eV of Fe 4.51, polymorph S3 (state S34), seeded moments: free atoms (some lines and columns)
Crystal: 12 atoms, lattice volume = 118.960 Å³
Starting moments: Σ|m| = 17.16 μB on 10 of 12 sites
SCF iter   1: F=-21047.550852 eV  dr2=8.02e1  M=16.000 μB ∫|m|=16.002 μB
SCF iter   2: F=-20798.271911 eV  dr2=3.43e2  M=15.606 μB ∫|m|=15.810 μB
SCF iter  14: F=-21058.335423 eV  dr2=6.96e1  M=16.000 μB ∫|m|=16.049 μB
SCF iter  27: F=-21118.495836 eV  dr2=1.10e-6  M=16.000 μB ∫|m|=16.012 μB
SCF converged after 27 iterations
Magnetization: 16.0000 μB (60.0000 up, 44.0000 down)
Absolute magnetization: 16.0121 μB (∫|ρ↑−ρ↓|, with the PAW one-centre terms)
E sigma→0 (E₀):  -21118.495836 eV

Our DFT code, spin-polarised r²SCAN+U with U in eV of Fe 4.51, polymorph S3 (state S34), seeded moments: nominal charges (some lines and columns)
Crystal: 12 atoms, lattice volume = 118.960 Å³
Starting moments: Σ|m| = 16.36 μB on 10 of 12 sites
SCF iter   1: dr2=3.07e1  M=15.680 μB ∫|m|=15.680 μB
SCF iter   2: dr2=8.36e0  M=16.000 μB ∫|m|=16.001 μB
SCF iter  38: F=-21118.229538 eV  dr2=2.63e-5  M=16.000 μB ∫|m|=16.019 μB
SCF iter  75: F=-21118.225124 eV  dr2=2.95e-6  M=16.000 μB ∫|m|=16.018 μB
SCF converged after 75 iterations
Magnetization: 16.0000 μB (60.0000 up, 44.0000 down)
Absolute magnetization: 16.0183 μB (∫|ρ↑−ρ↓|, with the PAW one-centre terms)
E sigma→0 (E₀):  -21118.225124 eV

Our DFT code, spin-polarised r²SCAN+U with U in eV of Fe 4.51, polymorph S3 (state S34), seeded moments: last state (some lines and columns)
Crystal: 12 atoms, lattice volume = 118.960 Å³
Starting moments: Σ|m| = 15.27 μB on 6 of 12 sites
SCF iter   1: dr2=2.99e1  M=15.875 μB ∫|m|=15.876 μB
SCF iter   2: dr2=1.10e1  M=16.000 μB ∫|m|=16.019 μB
SCF iter   8: dr2=1.72e-3  M=16.000 μB ∫|m|=16.019 μB
SCF iter  15: F=-21118.471326 eV  dr2=5.53e-7  M=16.000 μB ∫|m|=16.016 μB
SCF converged after 15 iterations
Magnetization: 16.0000 μB (60.0000 up, 44.0000 down)
Absolute magnetization: 16.0162 μB (∫|ρ↑−ρ↓|, with the PAW one-centre terms)
E sigma→0 (E₀):  -21118.471326 eV

Our DFT code, spin-polarised r²SCAN+U with U in eV of Fe 4.64, polymorph S4 (state S15), seeded moments: free atoms (some lines and columns)
Crystal: 24 atoms, lattice volume = 240.967 Å³
Starting moments: Σ|m| = 34.2 μB on 20 of 24 sites
SCF iter   1: F=-42096.668963 eV  dr2=1.58e2  M=32.000 μB ∫|m|=32.005 μB
SCF iter   2: F=-42203.443504 eV  dr2=3.68e1  M=32.000 μB ∫|m|=32.028 μB
SCF iter  10: F=-42237.009444 eV  dr2=4.89e-2  M=32.000 μB ∫|m|=32.069 μB
SCF iter  18: F=-42237.320039 eV  dr2=1.99e-7  M=32.000 μB ∫|m|=32.020 μB
SCF converged after 18 iterations
Magnetization: 32.0000 μB (120.0000 up, 88.0000 down)
Absolute magnetization: 32.0202 μB (∫|ρ↑−ρ↓|, with the PAW one-centre terms)
E sigma→0 (E₀):  -42237.320039 eV

Our DFT code, spin-polarised r²SCAN+U with U in eV of Fe 4.64, polymorph S4 (state S15), seeded moments: nominal charges (some lines and columns)
Crystal: 24 atoms, lattice volume = 240.967 Å³
Starting moments: Σ|m| = 32.6 μB on 20 of 24 sites
SCF iter   1: dr2=5.78e1  M=31.502 μB ∫|m|=31.502 μB
SCF iter   2: dr2=1.74e1  M=32.000 μB ∫|m|=32.000 μB
SCF iter   8: dr2=6.54e-3  M=32.000 μB ∫|m|=32.022 μB
SCF iter  14: F=-42237.278717 eV  dr2=5.86e-6  M=32.000 μB ∫|m|=32.020 μB
SCF converged after 14 iterations
Magnetization: 32.0000 μB (120.0000 up, 88.0000 down)
Absolute magnetization: 32.0195 μB (∫|ρ↑−ρ↓|, with the PAW one-centre terms)
E sigma→0 (E₀):  -42237.278717 eV

Our DFT code, spin-polarised r²SCAN+U with U in eV of Fe 4.64, polymorph S4 (state S15), seeded moments: last state (some lines and columns)
Crystal: 24 atoms, lattice volume = 240.967 Å³
Starting moments: Σ|m| = 30.56 μB on 12 of 24 sites
SCF iter   1: dr2=5.68e1  M=31.993 μB ∫|m|=31.993 μB
SCF iter   2: dr2=1.68e1  M=32.000 μB ∫|m|=32.022 μB
SCF iter   9: dr2=1.00e-3  M=32.000 μB ∫|m|=32.022 μB
SCF iter  16: F=-42237.320003 eV  dr2=5.04e-7  M=32.000 μB ∫|m|=32.020 μB
SCF converged after 16 iterations
Magnetization: 32.0000 μB (120.0000 up, 88.0000 down)
Absolute magnetization: 32.0202 μB (∫|ρ↑−ρ↓|, with the PAW one-centre terms)
E sigma→0 (E₀):  -42237.320003 eV

Our DFT code, spin-polarised r²SCAN+U with U in eV of Fe 4.66, polymorph S48, seeded moments: free atoms (some lines and columns)
Crystal: 48 atoms, lattice volume = 479.079 Å³
Starting moments: Σ|m| = 68.48 μB on 40 of 48 sites
SCF iter   1: F=-84167.528303 eV  dr2=3.45e2  M=64.000 μB ∫|m|=64.043 μB
SCF iter   2: F=-84408.548901 eV  dr2=7.26e1  M=64.000 μB ∫|m|=64.075 μB
SCF iter  10: F=-84473.324393 eV  dr2=9.68e-2  M=64.000 μB ∫|m|=64.114 μB
SCF iter  19: F=-84473.776462 eV  dr2=1.70e-6  M=64.000 μB ∫|m|=64.055 μB
SCF converged after 19 iterations
Magnetization: 64.0000 μB (240.0000 up, 176.0000 down)
Absolute magnetization: 64.0555 μB (∫|ρ↑−ρ↓|, with the PAW one-centre terms)
E sigma→0 (E₀):  -84473.776462 eV

Our DFT code, spin-polarised r²SCAN+U with U in eV of Fe 4.66, polymorph S48, seeded moments: nominal charges (some lines and columns)
Crystal: 48 atoms, lattice volume = 479.079 Å³
Starting moments: Σ|m| = 65.28 μB on 40 of 48 sites
SCF iter   1: dr2=1.11e2  M=63.814 μB ∫|m|=63.814 μB
SCF iter   2: dr2=4.21e1  M=64.000 μB ∫|m|=64.000 μB
SCF iter   8: dr2=1.22e-2  M=64.000 μB ∫|m|=64.044 μB
SCF iter  14: F=-84473.776449 eV  dr2=2.59e-6  M=64.000 μB ∫|m|=64.055 μB
SCF converged after 14 iterations
Magnetization: 64.0000 μB (240.0000 up, 176.0000 down)
Absolute magnetization: 64.0555 μB (∫|ρ↑−ρ↓|, with the PAW one-centre terms)
E sigma→0 (E₀):  -84473.776449 eV

Our DFT code, spin-polarised r²SCAN+U with U in eV of Fe 4.66, polymorph S48, seeded moments: last state (some lines and columns)
Crystal: 48 atoms, lattice volume = 479.079 Å³
Starting moments: Σ|m| = 61.04 μB on 24 of 48 sites
SCF iter   1: dr2=1.18e2  M=63.390 μB ∫|m|=63.390 μB
SCF iter   2: dr2=4.38e1  M=64.000 μB ∫|m|=64.058 μB
SCF iter   9: dr2=5.06e-3  M=64.000 μB ∫|m|=64.060 μB
SCF iter  16: F=-84473.776428 eV  dr2=1.01e-6  M=64.000 μB ∫|m|=64.055 μB
SCF converged after 16 iterations
Magnetization: 64.0000 μB (240.0000 up, 176.0000 down)
Absolute magnetization: 64.0553 μB (∫|ρ↑−ρ↓|, with the PAW one-centre terms)
E sigma→0 (E₀):  -84473.776428 eV

Our DFT code, spin-polarised r²SCAN+U with U in eV of Fe 4.01, polymorph S9, seeded moments: free atoms (some lines and columns)
Crystal: 48 atoms, lattice volume = 476.475 Å³
Starting moments: Σ|m| = 68.64 μB on 40 of 48 sites
SCF iter   1: F=-84183.872999 eV  dr2=3.31e2  M=64.000 μB ∫|m|=64.008 μB
SCF iter   2: F=-84404.672480 eV  dr2=8.09e1  M=64.000 μB ∫|m|=64.063 μB
SCF iter  15: F=-84474.861007 eV  dr2=8.07e-2  M=64.000 μB ∫|m|=64.150 μB
SCF iter  29: F=-84475.362391 eV  dr2=5.52e-7  M=64.000 μB ∫|m|=64.062 μB
SCF converged after 29 iterations
Magnetization: 64.0000 μB (240.0000 up, 176.0000 down)
Absolute magnetization: 64.0626 μB (∫|ρ↑−ρ↓|, with the PAW one-centre terms)
E sigma→0 (E₀):  -84475.362391 eV

Our DFT code, spin-polarised r²SCAN+U with U in eV of Fe 4.01, polymorph S9, seeded moments: nominal charges (some lines and columns)
Crystal: 48 atoms, lattice volume = 476.475 Å³
Starting moments: Σ|m| = 65.44 μB on 40 of 48 sites
SCF iter   1: dr2=1.22e2  M=63.153 μB ∫|m|=63.153 μB
SCF iter   2: dr2=4.41e1  M=64.000 μB ∫|m|=64.001 μB
SCF iter   8: dr2=2.48e-2  M=64.000 μB ∫|m|=64.061 μB
SCF iter  15: F=-84475.434239 eV  dr2=6.75e-6  M=64.000 μB ∫|m|=64.058 μB
SCF converged after 15 iterations
Magnetization: 64.0000 μB (240.0000 up, 176.0000 down)
Absolute magnetization: 64.0578 μB (∫|ρ↑−ρ↓|, with the PAW one-centre terms)
E sigma→0 (E₀):  -84475.434239 eV

Our DFT code, spin-polarised r²SCAN+U with U in eV of Fe 4.01, polymorph S9, seeded moments: last state (some lines and columns)
Crystal: 48 atoms, lattice volume = 476.475 Å³
Starting moments: Σ|m| = 59.26 μB on 16 of 48 sites
SCF iter   1: dr2=1.33e2  M=62.399 μB ∫|m|=62.399 μB
SCF iter   2: dr2=4.36e1  M=64.000 μB ∫|m|=64.047 μB
SCF iter  25: F=-84475.367946 eV  dr2=7.53e-5  M=64.000 μB ∫|m|=64.062 μB
SCF iter  49: F=-84475.376325 eV  dr2=5.18e-6  M=64.000 μB ∫|m|=64.060 μB
SCF converged after 49 iterations
Magnetization: 64.0000 μB (240.0000 up, 176.0000 down)
Absolute magnetization: 64.0602 μB (∫|ρ↑−ρ↓|, with the PAW one-centre terms)
E sigma→0 (E₀):  -84475.376325 eV

Our DFT code, spin-polarised r²SCAN+U with U in eV of Fe 4.69, polymorph S1, seeded moments: free atoms (some lines and columns)
Crystal: 48 atoms, lattice volume = 478.467 Å³
Starting moments: Σ|m| = 68.57 μB on 40 of 48 sites
SCF iter   1: F=-84170.604229 eV  dr2=3.47e2  M=64.000 μB ∫|m|=64.127 μB
SCF iter   2: F=-84406.255582 eV  dr2=7.19e1  M=64.000 μB ∫|m|=64.124 μB
SCF iter  13: F=-84423.052091 eV  dr2=4.74e1  M=64.000 μB ∫|m|=64.291 μB
SCF iter  25: F=-84472.477273 eV  dr2=1.02e-6  M=64.000 μB ∫|m|=64.062 μB
SCF converged after 25 iterations
Magnetization: 64.0000 μB (240.0000 up, 176.0000 down)
Absolute magnetization: 64.0626 μB (∫|ρ↑−ρ↓|, with the PAW one-centre terms)
E sigma→0 (E₀):  -84472.477273 eV

Our DFT code, spin-polarised r²SCAN+U with U in eV of Fe 4.69, polymorph S1, seeded moments: nominal charges (some lines and columns)
Crystal: 48 atoms, lattice volume = 478.467 Å³
Starting moments: Σ|m| = 65.37 μB on 40 of 48 sites
SCF iter   1: dr2=1.32e2  M=61.547 μB ∫|m|=61.549 μB
SCF iter   2: dr2=4.68e1  M=63.942 μB ∫|m|=63.943 μB
SCF iter   9: dr2=8.75e-3  M=64.000 μB ∫|m|=64.073 μB
SCF iter  17: F=-84472.466733 eV  dr2=7.23e-7  M=64.000 μB ∫|m|=64.063 μB
SCF converged after 17 iterations
Magnetization: 64.0000 μB (240.0000 up, 176.0000 down)
Absolute magnetization: 64.0633 μB (∫|ρ↑−ρ↓|, with the PAW one-centre terms)
E sigma→0 (E₀):  -84472.466733 eV

Our DFT code, spin-polarised r²SCAN+U with U in eV of Fe 4.69, polymorph S1, seeded moments: last state (some lines and columns)
Crystal: 48 atoms, lattice volume = 478.467 Å³
Starting moments: Σ|m| = 61.09 μB on 24 of 48 sites
SCF iter   1: dr2=1.26e2  M=62.697 μB ∫|m|=62.698 μB
SCF iter   2: dr2=4.01e1  M=64.000 μB ∫|m|=64.057 μB
SCF iter   9: dr2=4.58e-3  M=64.000 μB ∫|m|=64.070 μB
SCF iter  16: F=-84472.443367 eV  dr2=9.25e-6  M=64.000 μB ∫|m|=64.063 μB
SCF converged after 16 iterations
Magnetization: 64.0000 μB (240.0000 up, 176.0000 down)
Absolute magnetization: 64.0634 μB (∫|ρ↑−ρ↓|, with the PAW one-centre terms)
E sigma→0 (E₀):  -84472.443367 eV

Our DFT code, spin-polarised r²SCAN+U with U in eV of Fe 4.57, polymorph S10, seeded moments: free atoms (some lines and columns)
Crystal: 48 atoms, lattice volume = 491.585 Å³
Starting moments: Σ|m| = 68.26 μB on 40 of 48 sites
SCF iter   1: F=-84229.914367 eV  dr2=2.73e2  M=64.000 μB ∫|m|=64.006 μB
SCF iter   2: F=-84410.311848 eV  dr2=7.30e1  M=64.000 μB ∫|m|=64.016 μB
SCF iter  36: F=-84474.964967 eV  dr2=8.01e-5  M=64.000 μB ∫|m|=64.046 μB
SCF iter  70: F=-84474.982111 eV  dr2=9.48e-6  M=64.000 μB ∫|m|=64.047 μB
SCF converged after 70 iterations
Magnetization: 64.0000 μB (240.0000 up, 176.0000 down)
Absolute magnetization: 64.0468 μB (∫|ρ↑−ρ↓|, with the PAW one-centre terms)
E sigma→0 (E₀):  -84474.982111 eV

Our DFT code, spin-polarised r²SCAN+U with U in eV of Fe 4.57, polymorph S10, seeded moments: nominal charges (some lines and columns)
Crystal: 48 atoms, lattice volume = 491.585 Å³
Starting moments: Σ|m| = 65.06 μB on 40 of 48 sites
SCF iter   1: dr2=1.12e2  M=63.588 μB ∫|m|=63.589 μB
SCF iter   2: dr2=4.03e1  M=64.000 μB ∫|m|=64.000 μB
SCF iter   9: dr2=4.25e-3  M=64.000 μB ∫|m|=64.053 μB
SCF iter  16: F=-84474.990204 eV  dr2=8.46e-7  M=64.000 μB ∫|m|=64.049 μB
SCF converged after 16 iterations
Magnetization: 64.0000 μB (240.0000 up, 176.0000 down)
Absolute magnetization: 64.0487 μB (∫|ρ↑−ρ↓|, with the PAW one-centre terms)
E sigma→0 (E₀):  -84474.990204 eV

Our DFT code, spin-polarised r²SCAN+U with U in eV of Fe 4.57, polymorph S10, seeded moments: last state (some lines and columns)
Crystal: 48 atoms, lattice volume = 491.585 Å³
Starting moments: Σ|m| = 61 μB on 24 of 48 sites
SCF iter   1: dr2=1.15e2  M=63.604 μB ∫|m|=63.604 μB
SCF iter   2: dr2=3.30e1  M=64.000 μB ∫|m|=64.053 μB
SCF iter   9: dr2=2.28e-3  M=64.000 μB ∫|m|=64.054 μB
SCF iter  16: F=-84474.989018 eV  dr2=6.34e-6  M=64.000 μB ∫|m|=64.049 μB
SCF converged after 16 iterations
Magnetization: 64.0000 μB (240.0000 up, 176.0000 down)
Absolute magnetization: 64.0490 μB (∫|ρ↑−ρ↓|, with the PAW one-centre terms)
E sigma→0 (E₀):  -84474.989018 eV

Our DFT code, spin-polarised r²SCAN+U with U in eV of Fe 4.59, polymorph S12 (state S18), seeded moments: free atoms (some lines and columns)
Crystal: 48 atoms, lattice volume = 488.242 Å³
Starting moments: Σ|m| = 68.25 μB on 40 of 48 sites
SCF iter   1: F=-84176.923160 eV  dr2=3.29e2  M=64.000 μB ∫|m|=64.013 μB
SCF iter   2: F=-84383.655458 eV  dr2=9.73e1  M=64.000 μB ∫|m|=64.091 μB
SCF iter  40: F=-84474.759195 eV  dr2=2.69e-4  M=64.000 μB ∫|m|=64.040 μB
SCF iter  79: F=-84474.805953 eV  dr2=1.06e-5  M=64.000 μB ∫|m|=64.042 μB
SCF converged after 79 iterations
Magnetization: 64.0000 μB (240.0000 up, 176.0000 down)
Absolute magnetization: 64.0417 μB (∫|ρ↑−ρ↓|, with the PAW one-centre terms)
E sigma→0 (E₀):  -84474.805953 eV

Our DFT code, spin-polarised r²SCAN+U with U in eV of Fe 4.59, polymorph S12 (state S18), seeded moments: nominal charges (some lines and columns)
Crystal: 48 atoms, lattice volume = 488.242 Å³
Starting moments: Σ|m| = 65.05 μB on 40 of 48 sites
SCF iter   1: dr2=1.09e2  M=63.837 μB ∫|m|=63.837 μB
SCF iter   2: dr2=3.49e1  M=64.000 μB ∫|m|=64.000 μB
SCF iter   8: dr2=7.48e-3  M=64.000 μB ∫|m|=64.048 μB
SCF iter  15: F=-84474.814578 eV  dr2=6.03e-7  M=64.000 μB ∫|m|=64.042 μB
SCF converged after 15 iterations
Magnetization: 64.0000 μB (240.0000 up, 176.0000 down)
Absolute magnetization: 64.0417 μB (∫|ρ↑−ρ↓|, with the PAW one-centre terms)
E sigma→0 (E₀):  -84474.814578 eV

Our DFT code, spin-polarised r²SCAN+U with U in eV of Fe 4.59, polymorph S12 (state S18), seeded moments: last state (some lines and columns)
Crystal: 48 atoms, lattice volume = 488.242 Å³
Starting moments: Σ|m| = 61.1 μB on 24 of 48 sites
SCF iter   1: dr2=1.12e2  M=64.000 μB ∫|m|=64.000 μB
SCF iter   2: dr2=3.31e1  M=64.000 μB ∫|m|=64.047 μB
SCF iter   9: dr2=2.17e-3  M=64.000 μB ∫|m|=64.046 μB
SCF iter  16: F=-84474.814477 eV  dr2=1.01e-6  M=64.000 μB ∫|m|=64.042 μB
SCF converged after 16 iterations
Magnetization: 64.0000 μB (240.0000 up, 176.0000 down)
Absolute magnetization: 64.0418 μB (∫|ρ↑−ρ↓|, with the PAW one-centre terms)
E sigma→0 (E₀):  -84474.814477 eV

Our DFT code, spin-polarised r²SCAN+U with U in eV of Fe 4.62, polymorph S57 (state S21), seeded moments: free atoms (some lines and columns)
Crystal: 48 atoms, lattice volume = 483.792 Å³
Starting moments: Σ|m| = 68.24 μB on 40 of 48 sites
SCF iter   1: F=-84183.948672 eV  dr2=3.27e2  M=64.000 μB ∫|m|=64.011 μB
SCF iter   2: F=-84405.043754 eV  dr2=7.60e1  M=64.000 μB ∫|m|=64.052 μB
SCF iter  11: F=-84474.557682 eV  dr2=5.09e-2  M=64.000 μB ∫|m|=64.100 μB
SCF iter  20: F=-84474.932523 eV  dr2=6.71e-8  M=64.000 μB ∫|m|=64.042 μB
SCF converged after 20 iterations
Magnetization: 64.0000 μB (240.0000 up, 176.0000 down)
Absolute magnetization: 64.0421 μB (∫|ρ↑−ρ↓|, with the PAW one-centre terms)
E sigma→0 (E₀):  -84474.932523 eV

Our DFT code, spin-polarised r²SCAN+U with U in eV of Fe 4.62, polymorph S57 (state S21), seeded moments: nominal charges (some lines and columns)
Crystal: 48 atoms, lattice volume = 483.792 Å³
Starting moments: Σ|m| = 65.04 μB on 40 of 48 sites
SCF iter   1: dr2=1.15e2  M=63.005 μB ∫|m|=63.005 μB
SCF iter   2: dr2=4.01e1  M=64.000 μB ∫|m|=64.000 μB
SCF iter   8: dr2=2.21e-2  M=64.000 μB ∫|m|=64.048 μB
SCF iter  15: F=-84474.843776 eV  dr2=2.41e-7  M=64.000 μB ∫|m|=64.043 μB
SCF converged after 15 iterations
Magnetization: 64.0000 μB (240.0000 up, 176.0000 down)
Absolute magnetization: 64.0432 μB (∫|ρ↑−ρ↓|, with the PAW one-centre terms)
E sigma→0 (E₀):  -84474.843776 eV

Our DFT code, spin-polarised r²SCAN+U with U in eV of Fe 4.62, polymorph S57 (state S21), seeded moments: last state (some lines and columns)
Crystal: 48 atoms, lattice volume = 483.792 Å³
Starting moments: Σ|m| = 61.08 μB on 24 of 48 sites
SCF iter   1: dr2=1.13e2  M=63.994 μB ∫|m|=63.994 μB
SCF iter   2: dr2=3.35e1  M=64.000 μB ∫|m|=64.045 μB
SCF iter   9: dr2=2.06e-3  M=64.000 μB ∫|m|=64.046 μB
SCF iter  16: F=-84474.932469 eV  dr2=8.17e-7  M=64.000 μB ∫|m|=64.042 μB
SCF converged after 16 iterations
Magnetization: 64.0000 μB (240.0000 up, 176.0000 down)
Absolute magnetization: 64.0421 μB (∫|ρ↑−ρ↓|, with the PAW one-centre terms)
E sigma→0 (E₀):  -84474.932469 eV

Our DFT code, spin-polarised r²SCAN+U with U in eV of Fe 4.63, polymorph S6, seeded moments: free atoms (some lines and columns)
Crystal: 48 atoms, lattice volume = 481.060 Å³
Starting moments: Σ|m| = 68.46 μB on 40 of 48 sites
SCF iter   1: F=-84190.793877 eV  dr2=3.19e2  M=64.000 μB ∫|m|=64.011 μB
SCF iter   2: F=-84407.736583 eV  dr2=7.31e1  M=64.000 μB ∫|m|=64.074 μB
SCF iter  24: F=-84474.462381 eV  dr2=3.68e-4  M=64.000 μB ∫|m|=64.040 μB
SCF iter  46: F=-84474.503674 eV  dr2=8.04e-6  M=64.000 μB ∫|m|=64.036 μB
SCF converged after 46 iterations
Magnetization: 64.0000 μB (240.0000 up, 176.0000 down)
Absolute magnetization: 64.0363 μB (∫|ρ↑−ρ↓|, with the PAW one-centre terms)
E sigma→0 (E₀):  -84474.503674 eV

Our DFT code, spin-polarised r²SCAN+U with U in eV of Fe 4.63, polymorph S6, seeded moments: nominal charges (some lines and columns)
Crystal: 48 atoms, lattice volume = 481.060 Å³
Starting moments: Σ|m| = 65.26 μB on 40 of 48 sites
SCF iter   1: dr2=1.16e2  M=63.001 μB ∫|m|=63.002 μB
SCF iter   2: dr2=3.99e1  M=64.000 μB ∫|m|=64.001 μB
SCF iter   8: dr2=2.11e-2  M=64.000 μB ∫|m|=64.050 μB
SCF iter  14: F=-84474.525997 eV  dr2=3.24e-6  M=64.000 μB ∫|m|=64.038 μB
SCF converged after 14 iterations
Magnetization: 64.0000 μB (240.0000 up, 176.0000 down)
Absolute magnetization: 64.0383 μB (∫|ρ↑−ρ↓|, with the PAW one-centre terms)
E sigma→0 (E₀):  -84474.525997 eV

Our DFT code, spin-polarised r²SCAN+U with U in eV of Fe 4.63, polymorph S6, seeded moments: last state (some lines and columns)
Crystal: 48 atoms, lattice volume = 481.060 Å³
Starting moments: Σ|m| = 61.11 μB on 24 of 48 sites
SCF iter   1: dr2=1.14e2  M=63.985 μB ∫|m|=63.985 μB
SCF iter   2: dr2=3.39e1  M=64.000 μB ∫|m|=64.042 μB
SCF iter   9: dr2=1.95e-3  M=64.000 μB ∫|m|=64.042 μB
SCF iter  16: F=-84474.525884 eV  dr2=1.25e-6  M=64.000 μB ∫|m|=64.038 μB
SCF converged after 16 iterations
Magnetization: 64.0000 μB (240.0000 up, 176.0000 down)
Absolute magnetization: 64.0384 μB (∫|ρ↑−ρ↓|, with the PAW one-centre terms)
E sigma→0 (E₀):  -84474.525884 eV
